# Local structure and the atoms' vibrations: TiMn2Se4O2, polymorph S3

The nominal charges in TiMn2Se4O2 are Ti +4, Mn +4, Se -2 and O -2.

Local structure and the atoms' vibrations of polymorph S3: near contacts, from the learned potential's harmonic phonons
| Pair | Contacts in the primitive cell | Mean length (Å) | Static variance (Å²) | Thermal σ² at 20 K (Å²) | At 300 K | Range of lengths (Å) | Range of σ² at 300 K |
| --- | --- | --- | --- | --- | --- | --- | --- |
| Ti–O | 18 | 1.843 | 0.0008 | 0.0024 | 0.0030 | 1.805 to 1.903 | 0.0025 to 0.0036 |
| Mn–O | 14 | 2.083 | 0.0031 | 0.0036 | 0.0061 | 2.026 to 2.181 | 0.0044 to 0.0085 |
| Ti–Se | 18 | 2.744 | 0.0032 | 0.0028 | 0.0078 | 2.666 to 2.844 | 0.0059 to 0.0110 |
| Mn–Se | 50 | 2.680 | 0.0069 | 0.0031 | 0.0097 | 2.569 to 2.958 | 0.0055 to 0.0329 |
| Se–Se | 12 | 2.370 | 0.0002 | 0.0016 | 0.0028 | 2.352 to 2.389 | 0.0025 to 0.0032 |

The atoms' vibrations in S3, where β is the reduced partition function ratio for a nominal isotope one unit heavier than the element's mean mass
| Element | Kinetic energy at 300 K (meV) | Mean force constant (N/m) | 1000 ln β per mass unit at 300 K | At 600 K |
| --- | --- | --- | --- | --- |
| O | 51.58 | 182 | 29.12 | 7.91 |
| Ti | 47.04 | 342 | 6.54 | 1.74 |
| Mn | 40.95 | 97 | 1.50 | 0.38 |
| Se | 40.82 | 130 | 0.99 | 0.25 |

Limits and warnings
The motion is harmonic, so the peaks are symmetric. These values have no error bar of their own.
The potential has no spins, so magnetic order, its heat capacity and its coupling to the lattice are left out.
For Mn in S3 47% of the rms force isn't harmonic at 600 K, so that element's motion is rough from there.
No separate long-range electric term is added to the phonons, so the splitting of longitudinal from transverse optical modes is missing at Γ and rough near it.

Wall time and hardware
The phonons, the pair distributions and the neutron spectra together, in the learned potential, for S3 (54 atoms in the cell): 83 s on one H100 and 20 CPU cores, both shared with up to five other calculations.
